# Band alignment by G₀W₀ for S3: Sc5Sb2H21

Its self-consistent runs, the preliminary ones and those for corrections included. Energies and band edges depend on the cutoff and k-points, and different programs and functionals share no zero. A gap that is reported also takes in k-points off these meshes
| Program | Functional | Cutoff (eV) | Cell | Å³/atom | k-points | Energy (eV) | Band edges on its mesh (eV) | Pressure (GPa) | Largest force (eV/Å) |
| --- | --- | --- | --- | --- | --- | --- | --- | --- | --- |
| Our DFT code | r2scan+rvv10 | 500 | Sc10Sb4H42 | 11.728 | 10 | −48076.26860 | 3.9247 4.2001 | −0.029 | 0.0803 |
| Our DFT code | r2scan+rvv10 | 500 | Sc10Sb4H42 | 11.728 | 38 | −48076.26853 | 3.9247 4.2018 | −0.029 | 0.0805 |
| Our DFT code | r2scan+rvv10 | 500 | Sc10Sb4H42 | 11.728 | 21 | −48076.28550 | 3.9248 4.4705 |  |  |
| Our DFT code | r2scan+rvv10 | 500 | H84Sb8Sc20 | 17.315 | 13 | −96152.14890 | 1.4470 1.5295 | −0.013 | 0.3169 |
| Our DFT code | r2scan+rvv10 | 500 | Sc10Sb4H42 | 11.728 | 38 | −48076.28552 | 3.9258 4.4755 | −0.030 | 0.1629 |
| Our DFT code | r2scan+rvv10 | 500 | H84Sb8Sc20 | 17.315 | 37 | −96152.13494 | 1.2750 1.4862 | −0.013 | 0.3169 |
| Our DFT code | r2scan+rvv10 | 500 | Sc10Sb4H42 | 11.728 | 181 | −48076.27182 | 3.9233 4.3024 | −0.030 | 0.1120 |
| Our DFT code | r2scan+rvv10 | 500 | H42Sb4Sc10 | 22.902 | 10 | −48075.95042 | −0.2058 0.0146 | 0.015 | 0.0652 |
| Our DFT code | r2scan+rvv10 | 500 | H42Sb4Sc10 | 22.902 | 13 | −48075.99423 | −0.1987 0.2775 | 0.014 | 0.1630 |
| Our DFT code | r2scan+rvv10 | 500 | H84Sb8Sc20 | 17.315 | 10 | −96152.18011 | 1.2987 1.3552 | −0.000 | 0.0574 |
| Our DFT code | r2scan+rvv10 | 500 | H84Sb8Sc20 | 17.315 | 20 | −96152.24123 | 1.2333 1.3982 | −0.013 | 0.1223 |
| Our DFT code | r2scan+rvv10 | 500 | H84Sb8Sc20 | 17.315 | 37 | −96152.24922 | 1.2632 1.4751 | −0.013 | 0.1177 |
| Our DFT code | r2scan+rvv10 | 500 | Sc10Sb4H42 | 11.728 | 20 | −48076.26853 | 3.9247 4.2001 | −0.029 | 0.0805 |
